# The study of self-trapping for F3-1: Na5Zn3CuSi3Se3Cl18

Its other runs
| Program | Run | Functional | Cutoff or basis | Atoms | k-mesh | Energy (eV) | Levels round the gap (eV) |
| --- | --- | --- | --- | --- | --- | --- | --- |
| VASP | supercell | pbesol | 300 eV | 66 | one point | −240.43653 | 1.102 1.137 4.096 4.287 |
| VASP | supercell | r2scan+rvv10 | 330 eV | 66 | one point | −544.09921 | 1.016 1.033 4.386 4.550 |
| VASP | supercell distorted for a carrier | pbesol | 300 eV | 66 | one point | −240.15310 | 1.396 1.705 4.066 4.237 |
| VASP | supercell distorted for a carrier | pbesol | 300 eV | 66 | one point | −240.06630 | 1.366 1.802 4.061 4.231 |
| VASP | supercell distorted for a carrier | pbesol | 300 eV | 66 | one point | −240.09412 | 1.394 1.782 4.064 4.234 |
| VASP | supercell distorted for a carrier | pbesol | 300 eV | 66 | one point | −240.14671 | 1.405 1.715 4.070 4.247 |
| VASP | supercell distorted for a carrier | pbesol | 300 eV | 66 | one point | −240.09802 | 1.400 1.770 4.068 4.233 |
| VASP | supercell distorted for a carrier | pbesol | 300 eV | 66 | one point | −240.12581 | 1.426 1.739 4.072 4.234 |
| VASP | supercell distorted for a carrier | r2scan+rvv10 | 330 eV | 66 | one point | −543.76027 | 1.312 1.696 4.354 4.506 |
| VASP | supercell | pbesol | 300 eV | 66 | one point | −240.43393 | 1.109 1.142 4.098 4.288 |
| VASP | supercell distorted for a carrier | pbesol | 300 eV | 66 | one point | −240.25930 | 1.436 1.446 4.084 4.238 |
| VASP | supercell distorted for a carrier | pbesol | 300 eV | 66 | one point | −240.27390 | 1.431 1.444 4.087 4.250 |
| VASP | supercell distorted for a carrier | r2scan+rvv10 | 330 eV | 66 | one point | −543.93356 | 1.348 1.357 4.370 4.493 |
